# The study of a defect for F1-1: Na2Li3In2Cu3Ag2Sn4S2O12

Its self-consistent runs, the preliminary ones and those for corrections included. Energies and band edges depend on the cutoff and k-points, and different programs and functionals share no zero. A gap that is reported also takes in k-points off these meshes
| Program | Functional | Cutoff (eV) | Cell | Å³/atom | k-points | Energy (eV) | Band edges on its mesh (eV) | Pressure (GPa) | Largest force (eV/Å) |
| --- | --- | --- | --- | --- | --- | --- | --- | --- | --- |
| Our DFT code | r2scan+rvv10 | 500 | Na2Li3Ag2Cu3In2Sn4O12S2 | 14.093 | 16 | −82693.79760 | 9.1447 9.9539 | −0.175 | 0.0689 |
| Our DFT code | r2scan+rvv10 | 500 | Na2Li3Ag2Cu3In2Sn4O12S2 | 14.077 | 26 | −82693.80006 | 9.1704 9.8615 | 0.001 | 0.0027 |
| Our DFT code | r2scan+rvv10 | 500 | Na2Li3Ag2Cu3In2Sn4O12S2 | 14.077 | 52 | −82693.79966 | 9.1705 9.8615 | 0.001 | 0.0032 |
| Our DFT code | r2scan+rvv10 | 500 | Na2Li3Ag2Cu3In2Sn4O12S2 | 14.077 | 50 | −82693.80015 | 9.1703 9.9007 | 0.001 | 0.0027 |
| Our DFT code | r2scan (the frozen core as stored) | 500 | Na2Li3Ag2Cu3In2Sn4O12S2 | 14.077 | 16 | −82717.36421 | 9.2080 10.0086 | 1.148 | 0.0309 |
| Our DFT code | r2scan (the frozen core as stored) | 500 | Na2Li3Ag2Cu3In2Sn4O12S2 | 14.077 | 50 | −82717.36318 | 9.2081 9.9468 | 1.148 | 0.0310 |
| Our DFT code | r2scan (the frozen core as stored) | 500 | Na2Li3Ag2Cu3In2Sn4O12S2 | 14.077 | 50 | −82717.36318 | 9.2081 9.9468 |  |  |
| Our DFT code | hse06 (the frozen core as stored) | 500 | Na2Li3Ag2Cu3In2Sn4O12S2 | 14.077 | 12 | −82583.73614 | 8.9211 10.0580 |  |  |
| Our DFT code | hse06 (U for its start only, the frozen core as stored) | 500 | Na2Li3Ag2Cu3In2Sn4O12S2 | 14.077 | 12 | −82583.73614 | 8.9211 10.0580 |  |  |
| Our DFT code | r2scan (the frozen core as stored) | 500 | Na2Li3Ag2Cu3In2Sn4O12S2 | 14.077 | 26 | −82717.36310 | 9.2081 9.9063 | 1.148 | 0.0310 |
| VASP | r2scan | 420 | Na2Li3Ag2Cu3In2Sn4O12S2 | 14.077 | 26 | −363.06426 |  | 0.072 | 0.1101 |
| VASP | r2scan+rvv10 | 420 | Na2Li3Ag2Cu3In2Sn4O12S2 | 14.077 | 26 | −356.23466 |  | −0.967 | 0.1008 |
| Our DFT code | r2scan | 500 | Na2Li3Ag2Cu3In2Sn4O12S2 | 14.077 | 16 | −82717.41381 | 9.2081 10.0096 | 1.135 | 0.0289 |
| Our DFT code | r2scan | 500 | Na2Li3Ag2Cu3In2Sn4O12S2 | 14.077 | 50 | −82717.41279 | 9.2082 9.9479 | 1.135 | 0.0284 |
| Our DFT code | r2scan | 500 | Na2Li3Ag2Cu3In2Sn4O12S2 | 14.077 | 28 | −82717.41275 | 9.2082 9.9479 |  |  |
| Our DFT code | r2scan | 500 | Na2Li3Ag2Cu3In2Sn4O12S2 | 14.077 | 50 | −82717.41279 | 9.2082 9.9479 |  |  |
| VASP | r2scan+rvv10 | 420 | Ag1 | 17.278 | 104 | −21.03347 |  | −1.804 | 0.0000 |
| VASP | r2scan+rvv10 | 420 | Cu1 | 11.438 | 145 | −10.53634 |  | −1.909 | 0.0000 |
| VASP | r2scan+rvv10 | 420 | Ga4 | 19.199 | 120 | −44.13545 |  | −1.199 | 0.0065 |
| VASP | r2scan+rvv10 | 420 | In1 | 26.256 | 183 | −22.21633 |  | −0.761 | 0.0000 |
| VASP | r2scan+rvv10 | 420 | Li1 | 21.007 | 104 | −2.31585 |  | 0.018 | 0.0000 |
| VASP | r2scan+rvv10 | 420 | Na1 | 37.656 | 56 | −3.27982 |  | −0.263 | 0.0000 |
| VASP | r2scan+rvv10 | 420 | S32 | 27.831 | 4 | −251.85159 |  | −1.002 | 0.0666 |
| VASP | r2scan+rvv10 | 420 | Sn2 | 35.394 | 35 | −48.67531 |  | −0.594 | 0.0000 |
| Our DFT code | r2scan+rvv10 (spin) | 500 | In16O24 | 13.093 | 4 | −103410.71493 | 8.2416 9.8526 | −1.341 | 0.0263 |
| Our DFT code | r2scan+rvv10 | 500 | In16O24 | 12.986 | 4 | −103410.73303 | 8.3669 10.0257 | 0.094 | 0.0067 |
| Our DFT code | r2scan+rvv10 | 500 | In16O24 | 12.986 | 11 | −103410.73407 | 8.3668 10.0257 | 0.096 | 0.0068 |
| Our DFT code | r2scan+rvv10 (spin) | 500 | Sn2O4 | 12.091 | 24 | −14347.62643 | 8.8594 10.6065 | −1.391 | 0.0435 |
| Our DFT code | r2scan+rvv10 | 500 | Sn2O4 | 11.988 | 15 | −14347.62796 | 8.9892 10.8200 | 0.239 | 0.0072 |
| Our DFT code | r2scan+rvv10 | 500 | Sn2O4 | 11.988 | 64 | −14347.62941 | 8.9886 10.8198 | 0.264 | 0.0081 |
| Our DFT code | r2scan+rvv10 (spin) | 500 | Na1In1S2 | 21.059 | 16 | −8913.07611 | 5.5086 7.8129 | −0.941 | 0.0254 |
| Our DFT code | r2scan+rvv10 | 500 | Na1In1S2 | 20.662 | 12 | −8913.07382 | 5.7117 8.2947 | 0.022 | 0.0084 |
| Our DFT code | r2scan+rvv10 | 500 | Na1In1S2 | 20.662 | 58 | −8913.08451 | 5.7192 8.0311 | −0.013 | 0.0111 |
| Our DFT code | r2scan+rvv10 (spin) | 500 | Li4Sn2O6 | 9.649 | 30 | −16312.74014 | 6.7482 10.2369 | −1.208 | 0.0464 |
| Our DFT code | r2scan+rvv10 | 500 | Li4Sn2O6 | 9.588 | 22 | −16312.74496 | 6.7632 10.3781 | −0.077 | 0.0034 |
| Our DFT code | r2scan+rvv10 | 500 | Li4Sn2O6 | 9.588 | 100 | −16312.74505 | 6.8289 10.3781 | −0.076 | 0.0035 |
| Our DFT code | r2scan+rvv10 (spin) | 500 | Na4S2O8 | 12.435 | 16 | −12316.39845 | 2.8807 8.7512 | −0.633 | 0.0243 |
| Our DFT code | r2scan+rvv10 | 500 | Na4S2O8 | 12.246 | 12 | −12316.40569 | 3.0150 8.9599 | −0.018 | 0.0039 |
| Our DFT code | r2scan+rvv10 | 500 | Na4S2O8 | 12.246 | 48 | −12316.40568 | 3.0286 8.9599 | −0.018 | 0.0039 |
| Our DFT code | r2scan+rvv10 (spin) | 500 | Na4In4Sn4O16 | 12.288 | 11 | −61644.13912 | 7.6359 10.0216 | −1.371 | 0.0989 |
| Our DFT code | r2scan+rvv10 | 500 | Na4In4Sn4O16 | 12.154 | 9 | −61644.15990 | 7.7806 10.2348 | −0.002 | 0.0073 |
| Our DFT code | r2scan+rvv10 | 500 | Na4In4Sn4O16 | 12.154 | 30 | −61644.16139 | 7.7975 10.2347 | 0.002 | 0.0074 |
| Our DFT code | r2scan+rvv10 (spin) | 500 | Li4Ga4O8 | 10.735 | 16 | −20537.66689 | 4.3695 8.2829 | −1.097 | 0.0224 |
| Our DFT code | r2scan+rvv10 | 500 | Li4Ga4O8 | 10.601 | 12 | −20537.67461 | 4.5110 8.4572 | 0.102 | 0.0195 |
| Our DFT code | r2scan+rvv10 | 500 | Li4Ga4O8 | 10.601 | 54 | −20537.67492 | 4.5109 8.4571 | 0.103 | 0.0197 |

Its other runs
| Program | Run | Functional | Cutoff or basis | Atoms | k-mesh | Charge | Energy (eV) | Levels round the gap (eV) |
| --- | --- | --- | --- | --- | --- | --- | --- | --- |
| VASP | supercell | pbesol | 300 eV | 60 | one point |  | −321.61738 | 4.586 4.676 5.741 6.058 |
| VASP | supercell | pbesol | 300 eV | 60 | one point | -1 | −316.29252 | 4.401 4.507 5.634 5.913 |
| VASP | supercell | pbesol | 300 eV | 60 | one point | -1 | −316.44305 | 4.383 4.472 5.641 5.934 |
| VASP | supercell | pbesol | 300 eV | 60 | one point | -1 | −316.55593 | 4.412 4.517 5.606 5.907 |
| VASP | supercell | pbesol | 300 eV | 60 | one point | +1 | −325.60364 | 3.849 4.351 4.562 5.671 |
| VASP | supercell | pbesol | 300 eV | 60 | one point | +1 | −325.60200 | 3.854 4.346 4.565 5.669 |
| VASP | supercell | pbesol | 300 eV | 60 | one point | +1 | −325.60459 | 3.865 4.371 4.577 5.671 |
| VASP | supercell | pbesol | 300 eV | 60 | one point |  | −321.09248 | 4.351 4.466 5.630 5.900; 3.944 4.407 4.571 5.653 |
| VASP | supercell | pbesol | 300 eV | 60 | one point |  | −321.09407 | 4.345 4.457 5.621 5.892; 3.940 4.400 4.563 5.645 |
| VASP | supercell | r2scan+rvv10 | 420 eV | 60 | one point |  | −712.36691 | 5.272 5.453 6.812 7.065 |
| VASP | supercell | r2scan+rvv10 | 420 eV | 60 | one point | -1 | −694.16819 | 5.066 5.254 6.618 6.851 |
| VASP | supercell distorted for a carrier | pbesol | 300 eV | 60 | one point | -1 | −316.34838 | 4.519 4.675 5.625 5.952 |
| VASP | supercell distorted for a carrier | pbesol | 300 eV | 60 | one point | -1 | −316.20728 | 4.458 4.594 5.572 5.905 |
| VASP | supercell distorted for a carrier | pbesol | 300 eV | 60 | one point | -1 | −316.29897 | 4.490 4.670 5.634 5.964 |
| VASP | supercell distorted for a carrier | pbesol | 300 eV | 60 | one point | -1 | −316.21108 | 4.491 4.615 5.618 5.932 |
